# Inelastic neutron scattering: K6Rb6Tl6Hg7Au7F32, polymorph S82

The nominal charges in K6Rb6Tl6Hg7Au7F32 are K +1, Rb +1, Tl +1, Hg +1, Au +1 and F -1.

Inelastic neutron scattering of polymorph S82: peaks of a powder's coherent one-phonon spectrum at 20 K, from the learned potential's phonons, averaged over Q from 2 to 10 1/Å
A peak is a bin, 0.78 meV wide, that stands over three combined standard errors above the dip between it and any higher one. The search starts after the first bin that lies wholly above 0.1 THz, and at most the ten highest are listed.
| Energy (meV) | THz | S (fm² per meV and atom) | Standard error of S over ten batches of directions |
| --- | --- | --- | --- |
| 3.5 | 0.85 | 0.4347 | ±0.0056 |
| 9.8 | 2.37 | 0.1977 | ±0.0018 |
| 16.1 | 3.89 | 0.1317 | ±0.0013 |
| 20.0 | 4.84 | 0.1075 | ±0.0009 |
| 21.6 | 5.22 | 0.0902 | ±0.0004 |
| 23.1 | 5.60 | 0.0975 | ±0.0008 |
| 26.3 | 6.35 | 0.0755 | ±0.0011 |
| 27.8 | 6.73 | 0.0573 | ±0.0008 |
| 29.4 | 7.11 | 0.0631 | ±0.0007 |
| 38.0 | 9.20 | 0.0381 | ±0.0006 |

Limits and warnings
The bars cover the sampling alone. Incoherent scattering, absorption, scattering by several phonons and the modes' widths are left out, as is which Q and E an instrument can reach.
In S82 44% of the rms force at 300 K isn't harmonic, so its values at that temperature and above are rough.
No separate long-range electric term is added to the phonons, so the splitting of longitudinal from transverse optical modes is missing at Γ and rough near it.
Neutrons are strongly absorbed by natural Hg, and that absorption is left out.

Wall time and hardware
The phonons, the pair distributions and the neutron spectra together, in the learned potential, for S82 (64 atoms in the cell): 108 s on one H100 and 20 CPU cores, both shared with up to five other calculations.
